# HSE06 under pressure for F1-1: Rb3Li2Tl2Ag2Sb9O27

Its self-consistent runs, the preliminary ones and those for corrections included. Energies and band edges depend on the cutoff and k-points, and different programs and functionals share no zero. A gap that is reported also takes in k-points off these meshes
| Program | Functional | Cutoff (eV) | Cell | Å³/atom | k-points | Energy (eV) | Band edges on its mesh (eV) | Pressure (GPa) | Largest force (eV/Å) |
| --- | --- | --- | --- | --- | --- | --- | --- | --- | --- |
| Our DFT code | r2scan+rvv10 | 500 | Rb3Li2Tl2Ag2Sb9O27 | 14.246 | 38 | −122169.91583 | 7.8301 9.4872 | −0.367 | 0.0015 |
| Our DFT code | r2scan+rvv10 | 500 | Rb3Li2Tl2Ag2Sb9O27 | 14.389 | 38 | −122169.88109 | 7.6338 9.3075 | −1.194 | 0.0012 |
| Our DFT code | r2scan+rvv10 | 500 | Rb3Li2Tl2Ag2Sb9O27 | 14.389 | 38 | −122169.85875 | 7.6343 9.2732 | −1.482 | 0.0010 |
| Our DFT code | r2scan+rvv10 | 500 | Rb3Li2Tl2Ag2Sb9O27 | 14.389 | 38 | −122169.87448 | 7.6868 9.2869 | −1.289 | 0.0018 |
| Our DFT code | r2scan+rvv10 | 500 | Rb3Li2Tl2Ag2Sb9O27 | 14.246 | 38 | −122169.88303 | 7.8730 9.4616 | −0.465 | 0.0012 |
| Our DFT code | r2scan+rvv10 | 500 | Rb3Li2Tl2Ag2Sb9O27 | 14.246 | 38 | −122169.89742 | 7.8007 9.5321 | 0.038 | 0.0010 |
| Our DFT code | r2scan+rvv10 | 500 | Rb3Li2Tl2Ag2Sb9O27 | 14.246 | 38 | −122169.89086 | 7.8024 9.4832 | −0.498 | 0.0013 |
| Our DFT code | r2scan+rvv10 | 500 | Rb3Li2Tl2Ag2Sb9O27 | 13.964 | 38 | −122169.87734 | 8.1936 9.8398 | 1.221 | 0.0018 |
| Our DFT code | r2scan+rvv10 | 500 | Rb3Li2Tl2Ag2Sb9O27 | 14.534 | 38 | −122169.83314 | 7.4689 9.1415 | −1.798 | 0.0015 |
| Our DFT code | r2scan+rvv10 | 500 | Rb3Li2Tl2Ag2Sb9O27 | 13.964 | 38 | −122169.87732 | 8.1924 9.8396 | 1.219 | 0.0017 |
| Our DFT code | r2scan+rvv10 | 500 | Rb3Li2Tl2Ag2Sb9O27 | 14.534 | 38 | −122169.83318 | 7.4699 9.1416 | −1.797 | 0.0017 |
| Our DFT code | hse06 | 500 | Rb3Li2Tl2Ag2Sb9O27 | 14.246 | 6 | −122006.09898 | 6.9849 9.7407 |  |  |
| Our DFT code | r2scan+rvv10 | 500 | Rb3Li2Tl2Ag2Sb9O27 | 13.964 | 10 | −122169.87702 | 8.1925 9.8396 |  |  |
| Our DFT code | r2scan+rvv10 | 500 | Rb3Li2Tl2Ag2Sb9O27 | 14.246 | 10 | −122169.91555 | 7.8302 9.4872 |  |  |
| Our DFT code | r2scan+rvv10 | 500 | Rb3Li2Tl2Ag2Sb9O27 | 14.534 | 10 | −122169.83311 | 7.4700 9.1416 |  |  |
| Our DFT code | hse06 | 500 | Rb3Li2Tl2Ag2Sb9O27 | 13.964 | 6 | −122005.94512 | 7.3283 10.1014 |  |  |
| Our DFT code | hse06 | 500 | Rb3Li2Tl2Ag2Sb9O27 | 14.246 | 6 | −122006.13012 | 6.9685 9.7494 |  |  |
| Our DFT code | hse06 | 500 | Rb3Li2Tl2Ag2Sb9O27 | 14.534 | 6 | −122006.19496 | 6.6141 9.4042 |  |  |
